# A search for the first reaction for F1-1: TbNd2Zr3

Its self-consistent runs, the preliminary ones and those for corrections included. Energies and band edges depend on the cutoff and k-points, and different programs and functionals share no zero
| Program | Functional | Cutoff (eV) | Cell | Å³/atom | k-points | Energy (eV) | Pressure (GPa) | Largest force (eV/Å) |
| --- | --- | --- | --- | --- | --- | --- | --- | --- |
| VASP | r2scan+rvv10 (spin, 4f in the core) | 500 | Tb1Nd8 | 34.967 | 8 | −264.50279 |  | 0.0492 |
| VASP | r2scan+rvv10 (spin, 4f in the core) | 600 | Tb1Nd8 | 34.560 | 8 | −264.50889 | −0.003 | 0.0055 |
| VASP | r2scan+rvv10 (4f in the core) | 500 | Tb1Nd8 | 34.560 | 15 | −264.33117 |  | 0.0587 |
| VASP | r2scan+rvv10 (spin, 4f in the core) | 500 | Tb1Nd8 | 34.560 | 15 | −264.33219 |  | 0.0523 |
| VASP | r2scan+rvv10 (spin, 4f in the core) | 600 | Tb1Nd8 | 34.560 | 26 | −264.38518 | −0.084 | 0.0529 |
| VASP | r2scan+rvv10 (spin, 4f in the core) | 500 | Tb5Nd7 | 34.460 | 9 | −359.24343 |  | 0.0479 |
| VASP | r2scan+rvv10 (4f in the core) | 600 | Tb5Nd7 | 33.333 | 11 | −359.28513 | 0.020 | 0.0046 |
| VASP | r2scan+rvv10 (spin, 4f in the core) | 500 | Tb5Nd7 | 33.333 | 25 | −359.14682 |  | 0.0396 |
| VASP | r2scan+rvv10 (4f in the core) | 500 | Tb5Nd7 | 33.333 | 25 | −359.14659 |  | 0.0388 |
| VASP | r2scan+rvv10 (4f in the core) | 600 | Tb5Nd7 | 33.333 | 40 | −359.18298 | 0.157 | 0.0332 |
| VASP | r2scan+rvv10 (spin, 4f in the core) | 500 | Tb3Nd13 | 34.198 | 5 | −472.63748 |  | 0.0414 |
| VASP | r2scan+rvv10 (spin, 4f in the core) | 600 | Tb3Nd13 | 34.151 | 8 | −472.24263 | 0.000 | 0.0009 |
| VASP | r2scan+rvv10 (spin, 4f in the core) | 600 | Tb3Nd13 | 34.150 | 8 | −472.24263 | 0.000 | 0.0010 |
| VASP | r2scan+rvv10 (spin, 4f in the core) | 500 | Tb3Nd13 | 34.151 | 16 | −472.17029 |  | 0.0140 |
| VASP | r2scan+rvv10 (4f in the core) | 500 | Tb3Nd13 | 34.151 | 16 | −472.17028 |  | 0.0143 |
| VASP | r2scan+rvv10 (4f in the core) | 600 | Tb3Nd13 | 34.151 | 26 | −472.18714 | 0.012 | 0.0127 |
| VASP | r2scan+rvv10 (spin, 4f in the core) | 500 | Tb6Nd2 | 33.653 | 9 | −244.20266 |  | 0.0278 |
| VASP | r2scan+rvv10 (spin, 4f in the core) | 600 | Tb6Nd2 | 33.197 | 9 | −244.21364 | −0.015 | 0.0052 |
| VASP | r2scan+rvv10 (4f in the core) | 500 | Tb6Nd2 | 33.197 | 20 | −244.10995 |  | 0.0525 |
| VASP | r2scan+rvv10 (spin, 4f in the core) | 500 | Tb6Nd2 | 33.197 | 20 | −244.21945 |  | 0.0211 |
| VASP | r2scan+rvv10 (spin, 4f in the core) | 500 | Tb6Nd2 | 33.197 | 20 | −244.13567 |  | 0.0550 |
| VASP | r2scan+rvv10 (spin, 4f in the core) | 500 | Tb6Nd2 | 33.197 | 20 | −244.21945 |  | 0.0213 |
| VASP | r2scan+rvv10 (spin, 4f in the core) | 500 | Tb6Nd2 | 33.197 | 20 | −244.13568 |  | 0.0550 |
| VASP | r2scan+rvv10 (spin, 4f in the core) | 500 | Tb12Nd4 | 33.197 | 12 | −488.52654 |  | 0.0329 |
| VASP | r2scan+rvv10 (spin, 4f in the core) | 600 | Tb12Nd4 | 33.343 | 6 | −488.59643 | −0.011 | 0.0176 |
| VASP | r2scan+rvv10 (spin, 4f in the core) | 600 | Tb12Nd4 | 33.343 | 24 | −488.51186 | −0.089 | 0.0255 |
| VASP | r2scan+rvv10 (spin, 4f in the core) | 500 | Tb2Nd10 | 34.778 | 6 | −353.78367 |  | 0.0848 |
| VASP | r2scan+rvv10 (spin, 4f in the core) | 600 | Tb2Nd10 | 34.273 | 10 | −353.72124 | 0.000 | 0.0048 |
| VASP | r2scan+rvv10 (spin, 4f in the core) | 600 | Tb2Nd10 | 34.449 | 10 | −353.77893 | −0.024 | 0.0106 |
| VASP | r2scan+rvv10 (4f in the core) | 500 | Tb2Nd10 | 34.449 | 18 | −353.70486 |  | 0.0504 |
| VASP | r2scan+rvv10 (spin, 4f in the core) | 500 | Tb2Nd10 | 34.449 | 18 | −353.70484 |  | 0.0504 |
| VASP | r2scan+rvv10 (spin, 4f in the core) | 500 | Tb2Nd10 | 34.449 | 18 | −353.74532 |  | 0.0330 |
| VASP | r2scan+rvv10 (spin, 4f in the core) | 500 | Tb2Nd10 | 34.449 | 18 | −353.70487 |  | 0.0502 |
| VASP | r2scan+rvv10 (spin, 4f in the core) | 500 | Tb2Nd10 | 34.449 | 18 | −353.70479 |  | 0.0517 |
| VASP | r2scan+rvv10 (spin, 4f in the core) | 500 | Tb2Nd10 | 34.449 | 18 | −353.70485 |  | 0.0503 |
| VASP | r2scan+rvv10 (spin, 4f in the core) | 500 | Tb4Nd20 | 34.449 | 15 | −707.42493 |  | 0.0538 |
| VASP | r2scan+rvv10 (spin, 4f in the core) | 500 | Tb2Nd10 | 34.449 | 24 | −353.71239 |  | 0.0535 |
| VASP | r2scan+rvv10 (spin, 4f in the core) | 500 | Tb2Nd10 | 34.449 | 24 | −353.73114 |  | 0.0372 |
| VASP | r2scan+rvv10 (spin, 4f in the core) | 500 | Tb4Nd20 | 34.449 | 12 | −707.37383 |  | 0.0550 |
| VASP | r2scan+rvv10 (spin, 4f in the core) | 500 | Tb2Nd10 | 34.449 | 20 | −353.68647 |  | 0.0549 |
| VASP | r2scan+rvv10 (spin, 4f in the core) | 500 | Tb2Nd10 | 34.449 | 20 | −353.68650 |  | 0.0550 |
| VASP | r2scan+rvv10 (spin, 4f in the core) | 600 | Tb2Nd10 | 34.449 | 30 | −353.69362 | −0.186 | 0.0550 |
| VASP | r2scan+rvv10 (spin, 4f in the core) | 600 | Tb2Nd10 | 34.449 | 30 | −353.73825 | −0.004 | 0.0226 |
| VASP | r2scan+rvv10 (spin, 4f in the core) | 500 | Tb1Nd1 | 34.390 | 15 | −60.11296 |  | 0.0000 |
| VASP | r2scan+rvv10 (spin, 4f in the core) | 600 | Tb1Nd1 | 34.273 | 30 | −60.12949 | −0.005 | 0.0000 |
| VASP | r2scan+rvv10 (4f in the core) | 500 | Tb1Nd1 | 34.273 | 64 | −60.10713 |  | 0.0000 |
| VASP | r2scan+rvv10 (spin, 4f in the core) | 500 | Tb1Nd1 | 34.273 | 64 | −60.12285 |  | 0.0000 |
| VASP | r2scan+rvv10 (spin, 4f in the core) | 500 | Tb1Nd1 | 34.273 | 64 | −60.11855 |  | 0.0000 |
| VASP | r2scan+rvv10 (spin, 4f in the core) | 500 | Tb2Nd2 | 34.273 | 80 | −120.21285 |  | 0.0001 |
| VASP | r2scan+rvv10 (spin, 4f in the core) | 500 | Tb1Nd1 | 34.273 | 64 | −60.12051 |  | 0.0000 |
| VASP | r2scan+rvv10 (spin, 4f in the core) | 500 | Tb2Nd2 | 34.273 | 58 | −120.28345 |  | 0.0010 |
| VASP | r2scan+rvv10 (spin, 4f in the core) | 500 | Tb1Nd1 | 34.273 | 80 | −60.12401 |  | 0.0000 |
| VASP | r2scan+rvv10 (spin, 4f in the core) | 600 | Tb2Nd2 | 34.273 | 119 | −120.28270 | −0.195 | 0.0032 |
| VASP | r2scan+rvv10 (spin, 4f in the core) | 500 | Nd2Tb1 | 34.304 | 12 | −89.23130 |  | 0.2008 |
| VASP | r2scan+rvv10 (spin, 4f in the core) | 600 | Nd2Tb1 | 33.743 | 14 | −89.34825 | −0.018 | 0.0327 |
| VASP | r2scan+rvv10 (4f in the core) | 500 | Nd2Tb1 | 33.743 | 30 | −89.28115 |  | 0.1389 |
| VASP | r2scan+rvv10 (spin, 4f in the core) | 500 | Nd2Tb1 | 33.743 | 30 | −89.28130 |  | 0.1381 |
| VASP | r2scan+rvv10 (spin, 4f in the core) | 500 | Nd2Tb1 | 33.743 | 30 | −89.28405 |  | 0.1096 |
| VASP | r2scan+rvv10 (spin, 4f in the core) | 500 | Nd4Tb2 | 33.743 | 36 | −178.59662 |  | 0.1218 |
| VASP | r2scan+rvv10 (spin, 4f in the core) | 500 | Nd2Tb1 | 33.743 | 38 | −89.29886 |  | 0.1145 |
| VASP | r2scan+rvv10 (spin, 4f in the core) | 500 | Nd2Tb1 | 33.743 | 38 | −89.30015 |  | 0.0922 |
| VASP | r2scan+rvv10 (spin, 4f in the core) | 500 | Nd4Tb2 | 33.743 | 25 | −178.58946 |  | 0.1802 |
| VASP | r2scan+rvv10 (spin, 4f in the core) | 500 | Nd2Tb1 | 33.743 | 35 | −89.30651 |  | 0.0416 |
| VASP | r2scan+rvv10 (spin, 4f in the core) | 600 | Nd2Tb1 | 33.743 | 108 | −89.30093 | 0.052 | 0.1225 |
| VASP | r2scan+rvv10 (spin, 4f in the core) | 600 | Nd2Tb1 | 33.743 | 108 | −89.30367 | 0.301 | 0.0301 |
| VASP | r2scan+rvv10 (spin, 4f in the core) | 500 | Tb1Nd7 | 34.782 | 3 | −235.44399 |  | 0.0000 |
| VASP | r2scan+rvv10 (spin, 4f in the core) | 600 | Tb1Nd7 | 34.454 | 4 | −235.32150 | −0.001 | 0.0000 |
| VASP | r2scan+rvv10 (spin, 4f in the core) | 600 | Tb1Nd7 | 34.454 | 4 | −235.32150 | −0.005 | 0.0000 |
| VASP | r2scan+rvv10 (spin, 4f in the core) | 500 | Tb1Nd7 | 34.454 | 10 | −235.26242 |  | 0.0000 |
| VASP | r2scan+rvv10 (4f in the core) | 500 | Tb1Nd7 | 34.454 | 10 | −235.26242 |  | 0.0000 |
| VASP | r2scan+rvv10 (4f in the core) | 600 | Tb1Nd7 | 34.454 | 16 | −235.21405 | −0.105 | 0.0000 |
| VASP | r2scan+rvv10 (spin, 4f in the core) | 500 | Tb7Nd5 | 34.089 | 9 | −362.80239 |  | 0.0474 |
| VASP | r2scan+rvv10 (4f in the core) | 600 | Tb7Nd5 | 32.731 | 11 | −362.90263 | 0.022 | 0.0030 |
| VASP | r2scan+rvv10 (spin, 4f in the core) | 500 | Tb7Nd5 | 32.731 | 25 | −362.74998 |  | 0.0379 |
| VASP | r2scan+rvv10 (4f in the core) | 500 | Tb7Nd5 | 32.731 | 25 | −362.74972 |  | 0.0389 |
| VASP | r2scan+rvv10 (4f in the core) | 600 | Tb7Nd5 | 32.731 | 40 | −362.77552 | 0.185 | 0.0336 |
| VASP | r2scan+rvv10 (spin, 4f in the core) | 500 | Tb2Nd7 | 34.666 | 6 | −266.13820 |  | 0.0591 |
| VASP | r2scan+rvv10 (spin, 4f in the core) | 600 | Tb2Nd7 | 34.193 | 8 | −266.26332 | −0.019 | 0.0044 |
| VASP | r2scan+rvv10 (spin, 4f in the core) | 500 | Tb2Nd7 | 34.193 | 16 | −266.11223 |  | 0.0231 |
| VASP | r2scan+rvv10 (4f in the core) | 500 | Tb2Nd7 | 34.193 | 16 | −266.11223 |  | 0.0232 |
| VASP | r2scan+rvv10 (4f in the core) | 600 | Tb2Nd7 | 34.193 | 32 | −266.15803 | −0.094 | 0.0368 |
| VASP | r2scan+rvv10 (spin, 4f in the core) | 500 | Tb3Nd4 | 34.207 | 9 | −209.43645 |  | 0.0496 |
| VASP | r2scan+rvv10 (4f in the core) | 600 | Tb3Nd4 | 33.450 | 14 | −209.59097 | 0.001 | 0.0031 |
| VASP | r2scan+rvv10 (spin, 4f in the core) | 500 | Tb3Nd4 | 33.450 | 27 | −209.55103 |  | 0.0735 |
| VASP | r2scan+rvv10 (4f in the core) | 500 | Tb3Nd4 | 33.450 | 27 | −209.55103 |  | 0.0739 |
| VASP | r2scan+rvv10 (4f in the core) | 600 | Tb3Nd4 | 33.450 | 47 | −209.55346 | −0.075 | 0.0552 |
| VASP | r2scan+rvv10 (spin, 4f in the core) | 500 | Tb3 | 33.575 | 10 | −92.89782 |  | 0.0055 |
| VASP | r2scan+rvv10 (spin, 4f in the core) | 600 | Tb3 | 31.987 | 14 | −92.92349 | 0.058 | 0.0089 |
| VASP | r2scan+rvv10 (4f in the core) | 500 | Tb3 | 31.987 | 42 | −92.92407 |  | 0.0731 |
| VASP | r2scan+rvv10 (spin, 4f in the core) | 500 | Tb3 | 31.987 | 42 | −92.92467 |  | 0.0617 |
| VASP | r2scan+rvv10 (spin, 4f in the core) | 500 | Tb3 | 31.987 | 42 | −92.98747 |  | 0.1335 |
| VASP | r2scan+rvv10 (spin, 4f in the core) | 500 | Tb6 | 31.987 | 64 | −185.84871 |  | 0.0622 |
| VASP | r2scan+rvv10 (spin, 4f in the core) | 500 | Tb3 | 31.987 | 48 | −92.92672 |  | 0.0526 |
| VASP | r2scan+rvv10 (spin, 4f in the core) | 600 | Tb3 | 32.357 | 14 | −92.96493 | −0.014 | 0.0030 |
| VASP | r2scan+rvv10 (spin, 4f in the core) | 600 | Tb3 | 32.357 | 130 | −92.99120 | −0.171 | 0.0030 |
| VASP | r2scan+rvv10 (spin, 4f in the core) | 500 | Tb16O24 | 15.311 | 3 | −790.82660 |  | 0.0191 |
| VASP | r2scan+rvv10 (4f in the core) | 600 | Tb16O24 | 15.068 | 3 | −790.87116 | 0.133 | 0.0061 |
| VASP | r2scan+rvv10 (4f in the core) | 600 | Tb16O24 | 15.068 | 7 | −790.87164 | 0.130 | 0.0061 |
| VASP | r2scan+rvv10 (spin, 4f in the core) | 500 | Tb2Nd1 | 34.115 | 10 | −91.16149 |  | 0.0046 |
| VASP | r2scan+rvv10 (spin, 4f in the core) | 600 | Tb2Nd1 | 33.024 | 14 | −91.13575 | 0.019 | 0.0012 |
| VASP | r2scan+rvv10 (4f in the core) | 500 | Tb2Nd1 | 33.024 | 42 | −91.16590 |  | 0.0692 |
| VASP | r2scan+rvv10 (spin, 4f in the core) | 500 | Tb2Nd1 | 33.024 | 42 | −91.16641 |  | 0.0494 |
| VASP | r2scan+rvv10 (spin, 4f in the core) | 500 | Tb2Nd1 | 33.024 | 42 | −91.19931 |  | 0.0978 |
| VASP | r2scan+rvv10 (spin, 4f in the core) | 500 | Tb4Nd2 | 33.024 | 64 | −182.32557 |  | 0.0634 |
| VASP | r2scan+rvv10 (spin, 4f in the core) | 500 | Tb2Nd1 | 33.024 | 48 | −91.16505 |  | 0.0419 |
| VASP | r2scan+rvv10 (spin, 4f in the core) | 600 | Tb2Nd1 | 33.024 | 130 | −91.19545 | 0.090 | 0.0882 |
| VASP | r2scan+rvv10 (spin, 4f in the core) | 500 | Tb3Nd7 | 34.630 | 6 | −296.94693 |  | 0.0379 |
| VASP | r2scan+rvv10 (spin, 4f in the core) | 600 | Tb3Nd7 | 33.898 | 9 | −297.10919 | −0.010 | 0.0081 |
| VASP | r2scan+rvv10 (4f in the core) | 500 | Tb3Nd7 | 33.898 | 25 | −297.08391 |  | 0.0439 |
| VASP | r2scan+rvv10 (spin, 4f in the core) | 500 | Tb3Nd7 | 33.898 | 25 | −297.08408 |  | 0.0437 |
| VASP | r2scan+rvv10 (spin, 4f in the core) | 500 | Tb3Nd7 | 33.898 | 25 | −297.08404 |  | 0.0436 |
| VASP | r2scan+rvv10 (spin, 4f in the core) | 600 | Tb3Nd7 | 33.898 | 50 | −297.09573 | −0.086 | 0.0476 |
| VASP | r2scan+rvv10 (spin, 4f in the core) | 600 | Tb3Nd7 | 33.898 | 50 | −297.09549 | −0.084 | 0.0470 |
| VASP | r2scan+rvv10 (spin, 4f in the core) | 500 | Tb3Nd5 | 34.416 | 8 | −238.83495 |  | 0.0362 |
| VASP | r2scan+rvv10 (4f in the core) | 600 | Tb3Nd5 | 33.428 | 12 | −238.72810 | 0.029 | 0.0012 |
| VASP | r2scan+rvv10 (spin, 4f in the core) | 500 | Tb3Nd5 | 33.428 | 27 | −238.74357 |  | 0.0198 |
| VASP | r2scan+rvv10 (4f in the core) | 500 | Tb3Nd5 | 33.428 | 27 | −238.74357 |  | 0.0197 |
| VASP | r2scan+rvv10 (4f in the core) | 600 | Tb3Nd5 | 33.428 | 42 | −238.74026 | 0.162 | 0.0064 |
| VASP | r2scan+rvv10 (spin, 4f in the core) | 500 | Tb4Nd5 | 34.019 | 8 | −269.79517 |  | 0.0359 |
| VASP | r2scan+rvv10 (4f in the core) | 600 | Tb4Nd5 | 33.337 | 8 | −269.81113 | 0.001 | 0.0061 |
| VASP | r2scan+rvv10 (spin, 4f in the core) | 500 | Tb4Nd5 | 33.337 | 15 | −269.65426 |  | 0.0452 |
| VASP | r2scan+rvv10 (4f in the core) | 500 | Tb4Nd5 | 33.337 | 15 | −269.65427 |  | 0.0453 |
| VASP | r2scan+rvv10 (4f in the core) | 600 | Tb4Nd5 | 33.337 | 26 | −269.67878 | 0.019 | 0.0416 |
| VASP | r2scan+rvv10 (spin, 4f in the core) | 500 | Tb1Nd4 | 34.670 | 5 | −147.52818 |  | 0.1782 |
| VASP | r2scan+rvv10 (spin, 4f in the core) | 600 | Tb1Nd4 | 34.239 | 8 | −147.66953 | −0.007 | 0.0081 |
| VASP | r2scan+rvv10 (spin, 4f in the core) | 600 | Tb1Nd4 | 34.549 | 8 | −147.75249 | −0.003 | 0.0048 |
| VASP | r2scan+rvv10 (4f in the core) | 500 | Tb1Nd4 | 34.549 | 21 | −147.64801 |  | 0.0338 |
| VASP | r2scan+rvv10 (spin, 4f in the core) | 500 | Tb1Nd4 | 34.549 | 21 | −147.64801 |  | 0.0328 |
| VASP | r2scan+rvv10 (spin, 4f in the core) | 500 | Tb1Nd4 | 34.549 | 21 | −147.70384 |  | 0.0222 |
| VASP | r2scan+rvv10 (spin, 4f in the core) | 500 | Tb2Nd8 | 34.549 | 31 | −295.37986 |  | 0.0496 |
| VASP | r2scan+rvv10 (spin, 4f in the core) | 500 | Tb1Nd4 | 34.549 | 28 | −147.68976 |  | 0.0495 |
| VASP | r2scan+rvv10 (spin, 4f in the core) | 500 | Tb2Nd8 | 34.549 | 14 | −295.38000 |  | 0.0498 |
| VASP | r2scan+rvv10 (spin, 4f in the core) | 600 | Tb1Nd4 | 34.549 | 33 | −147.67693 | −0.363 | 0.0485 |
| VASP | r2scan+rvv10 (spin, 4f in the core) | 600 | Tb1Nd4 | 34.549 | 33 | −147.71798 | 0.045 | 0.0100 |
| VASP | r2scan+rvv10 (spin, 4f in the core) | 500 | Tb7Nd3 | 33.469 | 6 | −303.98750 |  | 0.0613 |
| VASP | r2scan+rvv10 (spin, 4f in the core) | 600 | Tb7Nd3 | 32.596 | 9 | −304.19622 | 0.007 | 0.0044 |
| VASP | r2scan+rvv10 (spin, 4f in the core) | 600 | Tb7Nd3 | 32.700 | 9 | −304.20073 | 0.005 | 0.0031 |
| VASP | r2scan+rvv10 (4f in the core) | 500 | Tb7Nd3 | 32.700 | 25 | −304.15790 |  | 0.0395 |
| VASP | r2scan+rvv10 (spin, 4f in the core) | 500 | Tb7Nd3 | 32.700 | 25 | −304.15817 |  | 0.0388 |
| VASP | r2scan+rvv10 (spin, 4f in the core) | 500 | Tb7Nd3 | 32.700 | 25 | −304.16063 |  | 0.0267 |
| VASP | r2scan+rvv10 (spin, 4f in the core) | 600 | Tb7Nd3 | 32.700 | 50 | −304.16512 | −0.150 | 0.0266 |
| VASP | r2scan+rvv10 (spin, 4f in the core) | 500 | Nd3Tb1 | 35.229 | 10 | −118.46299 |  | 0.0285 |
| VASP | r2scan+rvv10 (spin, 4f in the core) | 600 | Nd3Tb1 | 33.890 | 14 | −118.63113 | −0.020 | 0.0019 |
| VASP | r2scan+rvv10 (spin, 4f in the core) | 600 | Nd3Tb1 | 33.889 | 14 | −118.63113 | −0.019 | 0.0018 |
| VASP | r2scan+rvv10 (spin, 4f in the core) | 500 | Nd3Tb1 | 33.890 | 24 | −118.56615 |  | 0.0084 |
| VASP | r2scan+rvv10 (4f in the core) | 500 | Nd3Tb1 | 33.890 | 24 | −118.56615 |  | 0.0086 |
| VASP | r2scan+rvv10 (4f in the core) | 600 | Nd3Tb1 | 33.890 | 81 | −118.56179 | 0.056 | 0.0001 |
| VASP | r2scan+rvv10 (spin, 4f in the core) | 500 | Tb3Nd2 | 33.660 | 13 | −151.18048 |  | 0.0413 |
| VASP | r2scan+rvv10 (4f in the core) | 600 | Tb3Nd2 | 32.956 | 15 | −151.20361 | 0.005 | 0.0027 |
| VASP | r2scan+rvv10 (spin, 4f in the core) | 500 | Tb3Nd2 | 32.956 | 46 | −151.19905 |  | 0.0238 |
| VASP | r2scan+rvv10 (4f in the core) | 500 | Tb3Nd2 | 32.956 | 46 | −151.19905 |  | 0.0244 |
| VASP | r2scan+rvv10 (4f in the core) | 600 | Tb3Nd2 | 32.956 | 82 | −151.19825 | −0.110 | 0.0176 |
| VASP | r2scan+rvv10 (spin, 4f in the core) | 500 | Tb4Nd3 | 33.764 | 11 | −211.27942 |  | 0.0587 |
| VASP | r2scan+rvv10 (spin, 4f in the core) | 600 | Tb4Nd3 | 32.923 | 12 | −211.32659 | 0.009 | 0.0081 |
| VASP | r2scan+rvv10 (spin, 4f in the core) | 600 | Tb4Nd3 | 32.925 | 12 | −211.32659 | 0.007 | 0.0081 |
| VASP | r2scan+rvv10 (spin, 4f in the core) | 500 | Tb4Nd3 | 32.923 | 35 | −211.32452 |  | 0.0427 |
| VASP | r2scan+rvv10 (4f in the core) | 500 | Tb4Nd3 | 32.923 | 35 | −211.32452 |  | 0.0427 |
| VASP | r2scan+rvv10 (4f in the core) | 600 | Tb4Nd3 | 32.923 | 58 | −211.32367 | 0.049 | 0.0313 |
| VASP | r2scan+rvv10 (spin, 4f in the core) | 500 | Tb5Nd2 | 33.348 | 11 | −213.05580 |  | 0.0547 |
| VASP | r2scan+rvv10 (4f in the core) | 600 | Tb5Nd2 | 32.667 | 13 | −213.08994 | −0.007 | 0.0055 |
| VASP | r2scan+rvv10 (spin, 4f in the core) | 500 | Tb5Nd2 | 32.667 | 35 | −213.08197 |  | 0.0245 |
| VASP | r2scan+rvv10 (4f in the core) | 500 | Tb5Nd2 | 32.667 | 35 | −213.08198 |  | 0.0244 |
| VASP | r2scan+rvv10 (4f in the core) | 600 | Tb5Nd2 | 32.667 | 58 | −213.08317 | −0.191 | 0.0248 |
| VASP | r2scan+rvv10 (spin, 4f in the core) | 500 | Tb5Nd3 | 33.698 | 6 | −242.14008 |  | 0.1866 |
| VASP | r2scan+rvv10 (spin, 4f in the core) | 600 | Tb5Nd3 | 33.041 | 10 | −242.26734 | −0.007 | 0.0098 |
| VASP | r2scan+rvv10 (4f in the core) | 500 | Tb5Nd3 | 33.041 | 20 | −242.24754 |  | 0.1650 |
| VASP | r2scan+rvv10 (spin, 4f in the core) | 500 | Tb5Nd3 | 33.041 | 20 | −242.24760 |  | 0.1658 |
| VASP | r2scan+rvv10 (spin, 4f in the core) | 500 | Tb5Nd3 | 33.041 | 20 | −242.28172 |  | 0.0527 |
| VASP | r2scan+rvv10 (spin, 4f in the core) | 500 | Tb5Nd3 | 33.041 | 20 | −242.24777 |  | 0.1663 |
| VASP | r2scan+rvv10 (spin, 4f in the core) | 500 | Tb10Nd6 | 33.041 | 18 | −484.51572 |  | 0.1776 |
| VASP | r2scan+rvv10 (spin, 4f in the core) | 500 | Tb5Nd3 | 33.041 | 21 | −242.30918 |  | 0.0586 |
| VASP | r2scan+rvv10 (spin, 4f in the core) | 500 | Tb5Nd3 | 33.041 | 20 | −242.35102 |  | 0.1898 |
| VASP | r2scan+rvv10 (spin, 4f in the core) | 500 | Tb10Nd6 | 33.041 | 23 | −484.51962 |  | 0.1343 |
| VASP | r2scan+rvv10 (spin, 4f in the core) | 500 | Tb5Nd3 | 33.041 | 25 | −242.28575 |  | 0.0383 |
| VASP | r2scan+rvv10 (spin, 4f in the core) | 600 | Tb5Nd3 | 33.041 | 36 | −242.29368 | −0.015 | 0.0419 |
